# Thermal expansion and heat capacity: CuBPbBr7, polymorph S11

The nominal charges in CuBPbBr7 are Cu +2, B +3, Pb +2 and Br -1.

The phonons here are calculated in the learned interatomic potential that was used for the structure search.

## Polymorph S11

The structure (P1, 20 atoms) was taken from DFT and relaxed again in the learned potential, since phonons need a structure at rest in the forces that are used. Its volume went from 30.298 to 30.093 Å³ per atom, a change of −0.7%, and the furthest that an atom moved within the cell was 0.061 Å. The conventional cell is then a = 4.177, b = 6.089 and c = 23.877 Å, with α = 93.6°, β = 89.6° and γ = 96.8°.

The force constants come from moving each of the 20 atoms of the primitive cell by ±0.02 Å along three axes, in a supercell of 1340 atoms whose shortest repeat is 36.3 Å. On a mesh of 20×14×4 wave vectors, which avoids Γ, the frequencies reach 25.49 THz and average 4.70 THz. The lowest is 0.06 THz, so none is imaginary.

The harmonic modes give the following.

| T (K) | Heat capacity at a fixed cell (J/(K mol of atoms)) | Vibrational entropy (J/(K mol of atoms)) |
| --- | --- | --- |
| 50 | 13.21 | 11.92 |
| 100 | 18.45 | 22.98 |
| 150 | 20.63 | 30.93 |
| 200 | 21.76 | 37.03 |
| 250 | 22.49 | 41.97 |
| 300 | 22.99 | 46.12 |
| 350 | 23.37 | 49.69 |
| 400 | 23.65 | 52.83 |
| 450 | 23.87 | 55.63 |
| 500 | 24.04 | 58.16 |
| 600 | 24.28 | 62.56 |
| 700 | 24.44 | 66.32 |
| 800 | 24.55 | 69.59 |
| 900 | 24.63 | 72.48 |
| 1000 | 24.68 | 75.08 |

As a test, six supercells were drawn from the harmonic phonons' own distribution of displacements, with zero-point motion. This is the rms force that the harmonic constants miss in them, as a share of the whole, at the first of 100, 300 and 600 K where it passes 40%. The test's supercell is smaller than the phonons', and has harmonic constants of its own. A large share need not shift an element's mean frequency much.

| T (K) | All atoms of S11 | B | Cu | Br | Pb |
| --- | --- | --- | --- | --- | --- |
| 300 | 44% | 33% | 28% | 50% | 38% |

Polymorph S11's thermal expansion couldn't be calculated. To first order, warming to 300 K would strain it by 1.9% in the mean and 5.6% along one direction, and that theory is used only up to 1.7% and 3%. On the 20×14×4 mesh that gives the expansion, which can miss softer modes between its points, its lowest interpolated branch reaches 0.06 THz, and so soft a branch can make the strains from warming far too large. The potential has no spins, so magnetic order, its heat capacity and its coupling to the lattice are left out. In S11 44% of the rms force at 300 K isn't harmonic, so its values at that temperature and above are rough. No separate long-range electric term is added to the phonons, so the splitting of longitudinal from transverse optical modes is missing at Γ and rough near it. Values above room temperature assume that the phase survives.
